# Phonons of GaCuBr2 in DFT: Na8Li7Ga7Cu8Br30

Calculated with VASP (r²SCAN+rVV10) and phonopy.

## The displacements

| Run | Atom | Displacement (Å) | Energy above the undisplaced cell (meV) | Restoring force over displacement (eV/Å²) | Electronic steps |
| --- | --- | --- | --- | --- | --- |
| 1 | Cu 1 | −0.0000 0.0113 0.0165 | 1.11 | 4.648 | 26 |
| 2 | Cu 1 | 0.0000 0.0116 −0.0163 | 1.74 | 8.161 | 40 |
| 3 | Cu 1 | −0.0168 −0.0108 −0.0000 | 0.79 | 3.995 | 25 |
| 4 | Ga 11 | −0.0000 0.0113 0.0165 | 1.95 | 9.939 | 26 |
| 5 | Ga 11 | 0.0000 0.0116 −0.0163 | 1.00 | 4.856 | 24 |
| 6 | Ga 11 | −0.0168 −0.0108 −0.0000 | 1.12 | 4.517 | 21 |
| 7 | Br 21 | −0.0000 0.0113 0.0165 | 1.06 | 4.844 | 42 |
| 8 | Br 21 | 0.0000 0.0116 −0.0163 | 0.96 | 4.286 | 23 |
| 9 | Br 21 | −0.0168 −0.0108 −0.0000 | 0.78 | 3.589 | 25 |
| 10 | Br 26 | −0.0000 0.0113 0.0165 | 0.52 | 1.846 | 35 |
| 11 | Br 26 | 0.0000 0.0116 −0.0163 | 0.97 | 4.597 | 44 |
| 12 | Br 26 | −0.0168 −0.0108 −0.0000 | 1.10 | 5.711 | 20 |
| 13 | Cu 1 | 0.0000 −0.0113 −0.0165 | 0.91 | 4.582 | 23 |
| 14 | Cu 1 | −0.0000 −0.0116 0.0163 | 1.76 | 8.595 | 40 |
| 15 | Cu 1 | 0.0168 0.0108 0.0000 | 1.08 | 4.236 | 25 |
| 16 | Ga 11 | 0.0000 −0.0113 −0.0165 | 2.42 | 10.361 | 35 |
| 17 | Ga 11 | −0.0000 −0.0116 0.0163 | 1.07 | 4.998 | 21 |
| 18 | Ga 11 | 0.0168 0.0108 0.0000 | 0.87 | 4.464 | 36 |
| 19 | Br 21 | 0.0000 −0.0113 −0.0165 | 1.07 | 4.741 | 19 |
| 20 | Br 21 | −0.0000 −0.0116 0.0163 | 0.93 | 4.343 | 26 |
| 21 | Br 21 | 0.0168 0.0108 0.0000 | 0.82 | 3.597 | 30 |
| 22 | Br 26 | 0.0000 −0.0113 −0.0165 | 0.39 | 1.841 | 22 |
| 23 | Br 26 | −0.0000 −0.0116 0.0163 | 1.04 | 4.499 | 40 |
| 24 | Br 26 | 0.0168 0.0108 0.0000 | 1.39 | 5.964 | 19 |

## The run that the report quotes

```
DAV:  29    -0.497352340400E+03    0.29299E-03   -0.23377E-05  5968   0.257E-02    0.968E-02
DAV:  30    -0.497352231498E+03    0.10890E-03   -0.57371E-06  3880   0.177E-02    0.269E-02
DAV:  31    -0.497352167587E+03    0.63911E-04   -0.22424E-06  2880   0.123E-02    0.155E-02
DAV:  32    -0.497352157720E+03    0.98675E-05   -0.19076E-06  2552   0.828E-03    0.207E-02
DAV:  33    -0.497352162435E+03   -0.47149E-05   -0.77689E-07  2400   0.566E-03    0.183E-02
DAV:  34    -0.497352167697E+03   -0.52629E-05   -0.56910E-07  2360   0.380E-03    0.150E-02
DAV:  35    -0.497352168793E+03   -0.10950E-05   -0.35281E-07  2312   0.396E-03
   1 F= -.49735217E+03 E0= -.49735217E+03  d E =-.532943E-21
```

```
  FREE ENERGIE OF THE ION-ELECTRON SYSTEM (eV)
  ---------------------------------------------------
  free  energy   TOTEN  =      -497.35216879 eV

  energy  without entropy=     -497.35216879  energy(sigma->0) =     -497.35216879
 POSITION                                       TOTAL-FORCE (eV/Angst)
 -----------------------------------------------------------------------------------
     -6.58977      1.02934     -4.95968        -0.003514     -0.002454     -0.076742
     -2.83691      6.96476      3.68401        -0.001265     -0.005199     -0.001410
     -8.48104      0.92442      3.67213        -0.004043     -0.003853     -0.002633
     -4.71409      0.92162      3.67053        -0.002687     -0.004035     -0.002546
     -0.94563      7.06968     -4.94779        -0.005560     -0.005399     -0.001093
     -4.70959      5.12992     -3.65225        -0.001631      0.001879      0.003881
     -0.94263      5.12712     -3.65385         0.000828      0.004632      0.002122
     -6.58677     -0.91322     -3.66573         0.003545     -0.049111     -0.012355
     -2.83391      5.02220      4.97796         0.006089      0.004596      0.001956
     -8.47804     -1.01814      4.96607         0.008593      0.002203      0.003745
     -6.59219      1.28996     -2.58975         0.000066      0.108378      0.192730
     -2.82526      1.29848     -2.57486        -0.007363      0.008767      0.024583
     -8.48349      1.19637      6.05854         0.000079      0.009873      0.012635
     -4.71653      1.19357      6.05694         0.001472      0.014398      0.004406
     -0.94808      7.34162     -2.56138         0.009428      0.013839      0.012090
     -4.70715      4.85797     -6.03866        -0.000919     -0.014666     -0.004588
     -0.94019      4.85517     -6.04026        -0.002548     -0.015220     -0.012771
     -6.59842      4.75306      2.59314        -0.001353     -0.022720     -0.033151
     -2.83146      4.75026      2.59154         0.000422     -0.008264     -0.005920
     -8.47560     -1.29008      2.57966        -0.000139     -0.008513     -0.000516
     -6.59314     -1.36716      0.87752        -0.000674     -0.000161      0.002482
     -2.82469      4.78090     -7.74080        -0.000606     -0.001120      0.002321
     -8.48291      4.67878      0.89260         0.003297      0.000053      0.003882
     -4.71596      4.67598      0.89100        -0.004646     -0.000021      0.003826
     -0.94901      4.67318      0.88940        -0.001046     -0.001286      0.002386
     -6.59195      3.99021     -2.61871        -0.005743     -0.019196     -0.013076
     -2.82499      3.98741     -2.62030        -0.004040      0.000246     -0.004722
     -8.46913     -2.05293     -2.63219        -0.003547      0.002172     -0.004114
     -4.71626      3.88249      6.01150        -0.007974      0.002449     -0.004124
     -0.94931      3.87969      6.00990        -0.008086      0.000252     -0.004810
     -4.70772      1.37556     -0.87272        -0.019523     -0.006619     -0.047857
     -0.94076      1.37276     -0.87432         0.003693      0.000219     -0.003439
     -6.59899      1.27064      7.75908         0.000717      0.000026     -0.001805
     -2.83053      7.41869     -0.85924        -0.002049      0.000243     -0.003483
     -8.47467      1.37836     -0.87112         0.021101     -0.006652     -0.047991
     -4.70741      2.16905     -5.99322         0.004008     -0.002858      0.003193
     -0.95455      8.10447      2.65047         0.005417      0.000549      0.002809
     -6.59869      2.06413      2.63858         0.005755      0.005215      0.003981
     -2.83173      2.06133      2.63698         0.006823      0.000475      0.002872
     -8.47437      2.17185     -5.99162         0.007622     -0.003115      0.003246
 -----------------------------------------------------------------------------------
    total drift:                               -0.000799      0.008935      0.006532
```

## Frequencies at the wave vectors that the supercell holds, in THz

(0.400, 0.200, 0.200): 1.15 1.36 1.50 1.64 1.76 2.09 2.26 2.51 2.62 2.67 3.11 3.53 3.68 4.00 4.20 4.69 4.72 5.06 5.48 5.55 5.68 6.04 6.75 8.00

(−0.200, 0.400, 0.400): 1.16 1.25 1.43 1.66 1.96 1.99 2.32 2.38 2.43 2.56 2.66 3.31 3.32 3.92 4.07 4.61 4.92 5.01 5.06 5.10 5.24 6.34 7.16 8.11

Further known sources of error: the phonons' missing dipole–dipole term.
